# Excerpts of the magnetic runs: Np4P3Cl7 (part 2 of 3)

These runs are our DFT code's, and start from VASP's structure. Unless another functional is named they are based on r²SCAN, with a Hubbard U where the polymorph has one.

The nominal charges in Np4P3Cl7 are Np +4, P -3 and Cl -1.



Starting structure, polymorph S5, from a relaxation in r²SCAN+rVV10 that didn't meet its tolerances
atoms  volume (Å³ an atom)
28     24.827

Our DFT code, linear response in r²SCAN+U, polymorph S5, in a first state, with U in = Np 4.0 eV, cell repeated 2×1×1
Crystal: 56 atoms, lattice volume = 1390.341 Å³
Np (atom 20 and its equivalents): n₀ = 4.1417, χ₀ = -0.0449 eV⁻¹, χ = -0.0400 eV⁻¹, U = 2.718 eV
Np (atom 21 and its equivalents): n₀ = 4.1277, χ₀ = -0.0636 eV⁻¹, χ = -0.0527 eV⁻¹, U = 3.238 eV
Np (atom 22 and its equivalents): n₀ = 4.1424, χ₀ = -0.0648 eV⁻¹, χ = -0.0541 eV⁻¹, U = 3.049 eV
Np (atom 23 and its equivalents): n₀ = 4.1381, χ₀ = -0.0680 eV⁻¹, χ = -0.0560 eV⁻¹, U = 3.156 eV
Np (atom 24 and its equivalents): n₀ = 4.1428, χ₀ = -0.0453 eV⁻¹, χ = -0.0403 eV⁻¹, U = 2.731 eV
Np (atom 25 and its equivalents): n₀ = 4.1305, χ₀ = -0.0626 eV⁻¹, χ = -0.0522 eV⁻¹, U = 3.202 eV
Np (atom 26 and its equivalents): n₀ = 4.1430, χ₀ = -0.0636 eV⁻¹, χ = -0.0533 eV⁻¹, U = 3.032 eV
Np (atom 27 and its equivalents): n₀ = 4.1381, χ₀ = -0.0672 eV⁻¹, χ = -0.0555 eV⁻¹, U = 3.144 eV

Our DFT code, linear response in r²SCAN+U, polymorph S5, in the lowest state of the search below, with U in = Np 3.03 eV, cell repeated 2×1×1
Crystal: 56 atoms, lattice volume = 1390.341 Å³
Np (atom 20 and its equivalents): n₀ = 4.1592, χ₀ = -0.0550 eV⁻¹, χ = -0.0474 eV⁻¹, U = 2.901 eV
Np (atom 21 and its equivalents): n₀ = 4.1427, χ₀ = -0.0825 eV⁻¹, χ = -0.0643 eV⁻¹, U = 3.414 eV
Np (atom 22 and its equivalents): n₀ = 4.1604, χ₀ = -0.0830 eV⁻¹, χ = -0.0656 eV⁻¹, U = 3.197 eV
Np (atom 23 and its equivalents): n₀ = 4.1540, χ₀ = -0.0886 eV⁻¹, χ = -0.0685 eV⁻¹, U = 3.311 eV
Np (atom 24 and its equivalents): n₀ = 4.1603, χ₀ = -0.0555 eV⁻¹, χ = -0.0477 eV⁻¹, U = 2.912 eV
Np (atom 25 and its equivalents): n₀ = 4.1460, χ₀ = -0.0808 eV⁻¹, χ = -0.0635 eV⁻¹, U = 3.377 eV
Np (atom 26 and its equivalents): n₀ = 4.1610, χ₀ = -0.0813 eV⁻¹, χ = -0.0646 eV⁻¹, U = 3.179 eV
Np (atom 27 and its equivalents): n₀ = 4.1540, χ₀ = -0.0871 eV⁻¹, χ = -0.0677 eV⁻¹, U = 3.295 eV

U by element, polymorph S5. The U used comes from the state before the last search, as the mean over that element's sites, and the last column is how far it moves when recalculated in that search's lowest state
element  U used (eV)  from             change (eV)
Np       3.03         linear response  0.17

Occupation-matrix control in r²SCAN+U, polymorph S5, Np with 4 electrons: 64 of 64 starts converged, and the lowest 50 end within 1 meV an ion of each other
above lowest (eV an ion)  gap (eV)  moments (μB)
0.0000                    0.57      Np |m| 3.67 to 3.74

The routes to the ground state at that U, polymorph S5. Each is named for its start, which the run is free to leave. The fillings tried have the nominal charge's count of electrons, or one within an electron of it. Where none of them beat the state that the search began with, an element's lowest filling is that state's
route                          E (eV)         gap (eV)  moments (μB)
lowest of all                  -136351.70821  0.572     Np +3.74,+3.68,+3.71,+3.69,+3.74,+3.67,+3.71,+3.69
each element's lowest filling  -136351.70821  0.572     Np +3.74,+3.68,+3.71,+3.69,+3.74,+3.67,+3.71,+3.69
Our code's search              -136348.23051  0.644     Np +1.89,+3.68,+0.01,+3.69,+3.74,-1.87,+3.71,+3.69
U-ramping                      not converged            none

Unlike fillings after relaxation of the cell and atoms in r²SCAN+U+D4, polymorph S5. The spin orders are calculated on filling 1
state      atoms  volume (Å³ an atom)  space group  E (eV)         gap (eV)  moments (μB)
filling 1  28     25.946               P1           -136355.92586  1.105     Np +3.76,+3.70,+3.73,+3.73,+3.76,+3.70,+3.73,+3.73
filling 2  28     25.863               P1           -136355.90749  1.096     Np +3.76,+3.70,+3.73,+3.72,+3.76,+3.70,+3.73,+3.73

The same in HSE06+D4, polymorph S5
state      E (eV)         gap (eV)  moments (μB)
filling 1  -136225.92606  1.498     Np +3.75,+3.68,+3.71,+3.70,+3.75,+3.68,+3.71,+3.70
filling 2  -136225.91196  1.498     Np +3.75,+3.68,+3.71,+3.70,+3.75,+3.68,+3.71,+3.70

The primitive cell to which the supercells and wavevectors below refer, and its spins, polymorph S5
a =   4.0638   0.0040   0.0035  (Å; length 4.064)
b =   0.0486  11.2247  -0.0041  (Å; length 11.225)
c =   0.1546   2.9035  15.9256  (Å; length 16.189)
element  fractional position   moment (μB)
Np       0.0423 0.6313 0.3866  +3.76
Np       0.5532 0.2344 0.4649  +3.70
Np       0.5403 0.3759 0.2148  +3.73
Np       0.5308 0.0175 0.2912  +3.73
Np       0.5423 0.1311 0.8866  +3.76
Np       0.0530 0.7342 0.9649  +3.70
Np       0.0403 0.8758 0.7148  +3.73
Np       0.0308 0.5173 0.7911  +3.73


The order that is called the lowest from here on, polymorph S5
udddduuuduuuuddd in 110/020/001


Our DFT code, HSE06, polymorph S5, the lowest order, run in supercell 110/020/001
Crystal: 56 atoms, lattice volume = 1452.986 Å³
Magnetization: 0.0000 μB (248.0000 up, 248.0000 down)
Absolute magnetization: 66.3228 μB (∫|ρ↑−ρ↓|, with the PAW one-centre terms)
E sigma→0 (E₀):  -272431.933635 eV

Our DFT code, HSE06, polymorph S5, a rival (uududdud in 100/010/001), run in supercell 110/020/001
Crystal: 56 atoms, lattice volume = 1452.986 Å³
Magnetization: 0.0000 μB (248.0000 up, 248.0000 down)
Absolute magnetization: 66.6506 μB (∫|ρ↑−ρ↓|, with the PAW one-centre terms)
E sigma→0 (E₀):  -272431.948717 eV

That rival above the lowest order, polymorph S5. It is the closest among the orders that fit one supercell with the lowest, kept their moments before the hybrid and differ from it in the fitted pairs' alignments. The hybrid's difference is rounded to a hundredth of a meV
functional  meV a primitive cell
r²SCAN+U    0.331
HSE06       -7.540
other orders that lie below that rival in r²SCAN+U and weren't run in HSE06: 1, the nearest within 0.151 meV of the lowest



The lowest order after its own relaxation in r²SCAN+U+D4, polymorph S5. A supercell has its own k-mesh, so this energy doesn't compare with the primitive cell's
state         atoms  volume (Å³ an atom)  space group  E (eV)         gap (eV)  moments (μB)
lowest order  56     25.945               P1           -272711.89881  1.232     Np |m| 3.71 to 3.75



Our DFT code, the run with spin–orbit coupling, polymorph S5. Fully relativistic potentials give this energy a zero of its own.
  R²SCAN+U gives a shell that isn't half full too little orbital moment, in an f shell by several times, so its orbital and total
  moments here are unreliable
Magnetization: |M| = 0.0000 μB,  M = (-0.0000, +0.0000, -0.0000) μB
E sigma→0 (E₀):  -272231.301550 eV
Magnetization: |M| = 0.0000 μB,  M = (-0.0000, +0.0000, +0.0000) μB
--- Hubbard shell moments (per corrected site; Tr N in electrons; μ in μ_B) ---
  shell 0 (Np): Tr N=4.1436  μ_S=(+3.8252, -0.0001, +0.0002)  μ_L=(-1.4183, +0.0028, -0.0008)  μ=(+2.4069, +0.0027, -0.0006)
  shell 1 (Np): Tr N=4.1319  μ_S=(-3.8008, -0.0013, -0.0001)  μ_L=(+1.4155, +0.0057, -0.0043)  μ=(-2.3853, +0.0043, -0.0044)
  shell 2 (Np): Tr N=4.1447  μ_S=(+3.8099, +0.0033, +0.0027)  μ_L=(-1.3989, -0.0114, -0.0127)  μ=(+2.4111, -0.0081, -0.0100)
  shell 3 (Np): Tr N=4.1372  μ_S=(-3.8060, +0.0019, -0.0034)  μ_L=(+1.4114, -0.0056, +0.0140)  μ=(-2.3946, -0.0037, +0.0106)
  shell 4 (Np): Tr N=4.1436  μ_S=(-3.8251, -0.0001, -0.0003)  μ_L=(+1.4178, -0.0025, +0.0011)  μ=(-2.4073, -0.0026, +0.0008)
  (the other shells' lines are left out)

Our DFT code, high-frequency dielectric tensor by linear response in HSE06, polymorph S5, and the hybrid's share of exact exchange
  7.844    0.107    0.139
  0.107    5.235   -0.171
  0.138   -0.170    4.222
3 / trace = 3 / 17.300 = 0.173
Our DFT code warned that the k-mesh looks too coarse for this response.

On the structure relaxed in r2SCAN+EpsX+D4, polymorph S5 (56 atoms, P1, 25.287 Å³ an atom). The gaps are between the points of a coarse k-mesh, and so are upper limits
method and order                E (eV)         gap (eV)  net moment (μB)  moments (μB)
r2SCAN+EpsX+D4, lowest order    -272657.21721  1.981     0.0              Np |m| 3.68 to 3.74
r2SCAN+EpsX+D4, parallel spins  -272657.16205  1.887     64.0             Np |m| 3.67 to 3.75
HSE06+D4, lowest order          -272452.17576  1.571     0.0              Np |m| 3.66 to 3.73

The lowest order's own cell after that relaxation, and its moments over 0.3 μB, polymorph S5
a =   8.0706   0.0082   0.0141  (Å; length 8.071)
b =   3.9867 -11.1360   0.0295  (Å; length 11.828)
c =  -0.1677  -2.8554 -15.7449  (Å; length 16.003)
element  fractional position   moment (μB)
Np       0.3390 0.3695 0.6117  +3.74
Np       0.3925 0.7662 0.5356  -3.68
Np       0.4577 0.6242 0.7850  -3.70
Np       0.2739 0.9820 0.7095  -3.69
Np       0.3390 0.8696 0.1117  -3.74
Np       0.3925 0.2662 0.0356  +3.68
Np       0.4577 0.1242 0.2850  +3.70
Np       0.2739 0.4820 0.2095  +3.69
Np       0.8390 0.3695 0.6117  -3.74
Np       0.8925 0.7662 0.5356  +3.68
Np       0.9577 0.6242 0.7850  +3.70
Np       0.7739 0.9820 0.7095  +3.69
Np       0.8390 0.8696 0.1117  +3.74
Np       0.8925 0.2662 0.0356  -3.68
Np       0.9577 0.1242 0.2850  -3.70
Np       0.7739 0.4820 0.2095  -3.69

Starting structure, polymorph S9, as r²SCAN+rVV10 relaxed it
atoms  volume (Å³ an atom)
28     31.725

Our DFT code, linear response in r²SCAN+U, polymorph S9, in a first state, with U in = Np 4.0 eV, cell repeated 2×1×1
Crystal: 56 atoms, lattice volume = 1776.579 Å³
Np (atom 20 and its equivalents): n₀ = 4.1374, χ₀ = -0.0452 eV⁻¹, χ = -0.0403 eV⁻¹, U = 2.679 eV
Np (atom 21 and its equivalents): n₀ = 4.1250, χ₀ = -0.0622 eV⁻¹, χ = -0.0518 eV⁻¹, U = 3.215 eV
Np (atom 22 and its equivalents): n₀ = 4.1436, χ₀ = -0.0664 eV⁻¹, χ = -0.0548 eV⁻¹, U = 3.188 eV
Np (atom 23 and its equivalents): n₀ = 4.1348, χ₀ = -0.0655 eV⁻¹, χ = -0.0543 eV⁻¹, U = 3.152 eV
Np (atom 24 and its equivalents): n₀ = 4.1373, χ₀ = -0.0452 eV⁻¹, χ = -0.0403 eV⁻¹, U = 2.679 eV
Np (atom 25 and its equivalents): n₀ = 4.1254, χ₀ = -0.0626 eV⁻¹, χ = -0.0521 eV⁻¹, U = 3.221 eV
Np (atom 26 and its equivalents): n₀ = 4.1433, χ₀ = -0.0658 eV⁻¹, χ = -0.0544 eV⁻¹, U = 3.179 eV
Np (atom 27 and its equivalents): n₀ = 4.1346, χ₀ = -0.0651 eV⁻¹, χ = -0.0541 eV⁻¹, U = 3.139 eV

Our DFT code, linear response in r²SCAN+U, polymorph S9, in the lowest state of the search below, with U in = Np 3.06 eV, cell repeated 2×1×1
Crystal: 56 atoms, lattice volume = 1776.579 Å³
Np (atom 20 and its equivalents): n₀ = 4.1577, χ₀ = -0.0553 eV⁻¹, χ = -0.0476 eV⁻¹, U = 2.908 eV
Np (atom 21 and its equivalents): n₀ = 4.1394, χ₀ = -0.0796 eV⁻¹, χ = -0.0627 eV⁻¹, U = 3.373 eV
Np (atom 22 and its equivalents): n₀ = 4.1597, χ₀ = -0.0843 eV⁻¹, χ = -0.0657 eV⁻¹, U = 3.336 eV
Np (atom 23 and its equivalents): n₀ = 4.1495, χ₀ = -0.0835 eV⁻¹, χ = -0.0655 eV⁻¹, U = 3.286 eV
Np (atom 24 and its equivalents): n₀ = 4.1577, χ₀ = -0.0553 eV⁻¹, χ = -0.0476 eV⁻¹, U = 2.908 eV
Np (atom 25 and its equivalents): n₀ = 4.1399, χ₀ = -0.0801 eV⁻¹, χ = -0.0630 eV⁻¹, U = 3.378 eV
Np (atom 26 and its equivalents): n₀ = 4.1595, χ₀ = -0.0834 eV⁻¹, χ = -0.0653 eV⁻¹, U = 3.327 eV
Np (atom 27 and its equivalents): n₀ = 4.1494, χ₀ = -0.0830 eV⁻¹, χ = -0.0652 eV⁻¹, U = 3.274 eV

U by element, polymorph S9. The U used comes from the state before the last search, as the mean over that element's sites, and the last column is how far it moves when recalculated in that search's lowest state
element  U used (eV)  from             change (eV)
Np       3.06         linear response  0.16

Occupation-matrix control in r²SCAN+U, polymorph S9, Np with 4 electrons: 64 of 64 starts converged, and the lowest 41 end within 1 meV an ion of each other
above lowest (eV an ion)  gap (eV)  moments (μB)
0.0000                    0.91      Np |m| 3.66 to 3.75

The routes to the ground state at that U, polymorph S9. Each is named for its start, which the run is free to leave. The fillings tried have the nominal charge's count of electrons, or one within an electron of it. Where none of them beat the state that the search began with, an element's lowest filling is that state's
route                          E (eV)         gap (eV)  moments (μB)
lowest of all                  -136351.54228  0.913     Np +3.75,+3.68,+3.66,+3.67,+3.75,+3.68,+3.66,+3.68
each element's lowest filling  -136351.54225  0.913     Np +3.75,+3.68,+3.66,+3.67,+3.75,+3.68,+3.66,+3.68
Our code's search              not converged            none
U-ramping                      not converged            none

Unlike fillings after relaxation of the cell and atoms in r²SCAN+U+D4, polymorph S9. The spin orders are calculated on filling 1
state      atoms  volume (Å³ an atom)  space group  E (eV)         gap (eV)  moments (μB)
filling 1  28     32.933               P1           -136354.96224  1.151     Np +3.76,+3.71,+3.69,+3.70,+3.76,+3.71,+3.69,+3.70
filling 2  28     32.906               P1           -136354.93971  1.153     Np +3.76,+3.71,+3.69,+3.70,+3.76,+3.71,+3.69,+3.70

The same in HSE06+D4, polymorph S9
state      E (eV)         gap (eV)  moments (μB)
filling 1  -136224.68998  1.561     Np +3.75,+3.68,+3.67,+3.68,+3.75,+3.68,+3.67,+3.68
filling 2  -136224.66832  1.564     Np +3.75,+3.68,+3.67,+3.68,+3.75,+3.68,+3.67,+3.68

The primitive cell to which the supercells and wavevectors below refer, and its spins, polymorph S9
a =   4.0393   0.0021   0.0030  (Å; length 4.039)
b =   0.0717  11.3239   0.0137  (Å; length 11.324)
c =   0.0535   1.3700  20.1618  (Å; length 20.208)
element  fractional position   moment (μB)
Np       0.9811 0.1416 0.3645  +3.76
Np       0.4950 0.7717 0.4387  +3.71
Np       0.4805 0.8508 0.2376  +3.69
Np       0.4650 0.5150 0.3098  +3.70
Np       0.4816 0.1414 0.8647  +3.76
Np       0.9956 0.7714 0.9388  +3.71
Np       0.9811 0.8505 0.7377  +3.69
Np       0.9655 0.5147 0.8099  +3.70

Collinear spin orders in r²SCAN+U, polymorph S9, with the occupation matrices held (which in tests changed such energies by up to about a third): the lowest 14 of 29, each against parallel spins in its own supercell (rows of the matrix on the primitive cell)
supercell    spins             above parallel (meV a primitive cell)  gap (eV)
100/010/001  uududdud          -25.218                                1.22
100/010/001  uuduuudu          -25.094                                1.21
100/020/001  duduududududdudu  -23.941                                1.23
100/020/001  uududduddduduudu  -23.225                                1.25
100/011/002  uududduddduduudu  -23.172                                1.25
100/010/001  ududdudu          -21.618                                1.24
100/010/001  udududud          -21.512                                1.24
101/011/002  duuuuuuuuddddddd  -15.470                                1.25
101/011/002  ddddudddduuuuuuu  -14.855                                1.24
100/010/001  uudddduu          -14.620                                1.21
100/010/001  uudduudd          -14.540                                1.20
101/011/002  ddddduuuuuuddddd  -14.187                                1.22
100/010/001  uduududd          -13.042                                1.21
100/010/001  uduuuduu          -12.978                                1.20

The order that is called the lowest from here on, polymorph S9
uududdud in 100/010/001


Our DFT code, HSE06, polymorph S9, the lowest order, run in supercell 100/010/001
Crystal: 28 atoms, lattice volume = 922.117 Å³
Magnetization: 0.0000 μB (124.0000 up, 124.0000 down)
Absolute magnetization: 33.3216 μB (∫|ρ↑−ρ↓|, with the PAW one-centre terms)
E sigma→0 (E₀):  -136216.059962 eV

Our DFT code, HSE06, polymorph S9, a rival (uuduuudu in 100/010/001), run in supercell 100/010/001
Crystal: 28 atoms, lattice volume = 922.117 Å³
Magnetization: 16.0000 μB (132.0000 up, 116.0000 down)
Absolute magnetization: 33.3207 μB (∫|ρ↑−ρ↓|, with the PAW one-centre terms)
E sigma→0 (E₀):  -136216.059823 eV

That rival above the lowest order, polymorph S9. It is the closest among the orders that fit one supercell with the lowest, kept their moments before the hybrid and differ from it in the fitted pairs' alignments. The hybrid's difference is rounded to a hundredth of a meV
functional  meV a primitive cell
r²SCAN+U    0.124
HSE06       0.140

Classical Monte Carlo on the fitted couplings, without anisotropy, polymorph S9. The order parameter m is the root of the spins' share in their strongest wavevector, and the other columns are the largest cell's. χ is from the net moment's mean square with nothing subtracted, so in a cell with a net moment it grows with the cell
T (K)  m, 512 spins  m, 768 spins  m, 3456 spins  C (k_B a spin)  χ (μB/T a spin)  net moment / saturation  wavevector
2.44   0.843         0.857         0.845          0.89            1.25             0.015                    0 0 0
3.25   0.799         0.810         0.794          1.09            1.27             0.018                    0 0 0
4.31   0.733         0.742         0.722          1.14            1.18             0.020                    0 0 0
5.32   0.663         0.666         0.654          1.16            1.01             0.020                    0 0 0
7.07   0.461         0.538         0.477          1.25            1.03             0.024                    0 0 0
9.38   0.390         0.342         0.215          1.16            0.644            0.022                    0 0 0.25
11.6   0.344         0.290         0.158          0.84            0.366            0.019                    0 0 0.25
15.4   0.289         0.238         0.126          0.68            0.222            0.017                    0 0.167 0.75

Peaks in that Monte Carlo, polymorph S9
spins  peak of m's variance (K)  maximum of smoothed C (K)  its height (k_B a spin)
512    6.25                      5.32                       1.26
768    6.57                      8.14                       1.30
3456   7.75                      7.58                       1.24
peak of m's variance for 8 sets of couplings drawn from the fit's errors, each cooled through half as many temperatures, 512 spins (K): 5.67, 1.74, 10.11, 9.76, 2.58, 4.07, 5.13, 5.75
their standard deviation (K): 3.03
m at the lowest temperature (0.788 K), from the smallest cell to the largest: 0.948, 0.951, 0.942
the largest cell's strongest wavevector at the 35 temperatures below the peak: 0 0 0 at 35
its highest m there: 0.942

The lowest order after its own relaxation in r²SCAN+U+D4, polymorph S9
state         atoms  volume (Å³ an atom)  space group  E (eV)         gap (eV)  moments (μB)
lowest order  28     32.926               P1           -136354.99118  1.219     Np +3.76,+3.71,-3.70,+3.70,-3.76,-3.71,+3.70,-3.70



Our DFT code, the run with spin–orbit coupling, polymorph S9. Fully relativistic potentials give this energy a zero of its own.
  R²SCAN+U gives a shell that isn't half full too little orbital moment, in an f shell by several times, so its orbital and total
  moments here are unreliable
Magnetization: |M| = 7.7642 μB,  M = (+7.7642, -0.0074, -0.0004) μB
E sigma→0 (E₀):  -136115.350018 eV
Magnetization: |M| = 7.7642 μB,  M = (+7.7642, -0.0075, -0.0003) μB
E sigma→0 (E₀):  -136115.350030 eV
--- Hubbard shell moments (per corrected site; Tr N in electrons; μ in μ_B) ---
  shell 0 (Np): Tr N=4.1415  μ_S=(+3.8276, -0.0002, +0.0003)  μ_L=(-1.4190, +0.0024, -0.0005)  μ=(+2.4086, +0.0022, -0.0002)
  shell 1 (Np): Tr N=4.1255  μ_S=(+3.8016, +0.0028, -0.0007)  μ_L=(-1.4108, -0.0116, +0.0101)  μ=(+2.3908, -0.0088, +0.0095)
  shell 2 (Np): Tr N=4.1431  μ_S=(-3.8091, -0.0046, -0.0016)  μ_L=(+1.3926, +0.0171, +0.0103)  μ=(-2.4165, +0.0125, +0.0086)
  shell 3 (Np): Tr N=4.1308  μ_S=(+3.7987, -0.0027, +0.0036)  μ_L=(-1.4176, +0.0081, -0.0102)  μ=(+2.3810, +0.0054, -0.0066)
  shell 4 (Np): Tr N=4.1418  μ_S=(+3.8270, -0.0003, +0.0004)  μ_L=(-1.4195, +0.0031, -0.0009)  μ=(+2.4075, +0.0028, -0.0005)
  (the other shells' lines are left out)

Our DFT code, high-frequency dielectric tensor by linear response in HSE06, polymorph S9, and the hybrid's share of exact exchange
  6.244   -0.063    0.065
 -0.063    4.045   -0.000
  0.067   -0.001    2.908
3 / trace = 3 / 13.198 = 0.227
Our DFT code warned that the k-mesh looks too coarse for this response.


The lowest order's own cell after that relaxation, and its moments over 0.3 μB, polymorph S9
a =   4.0065   0.0027   0.0055  (Å; length 4.006)
b =   0.0730  11.2362   0.0163  (Å; length 11.236)
c =   0.0659   1.3642  20.0292  (Å; length 20.076)
element  fractional position   moment (μB)
Np       0.9812 0.1410 0.3643  +3.75
Np       0.4957 0.7708 0.4387  +3.69
Np       0.4808 0.8506 0.2380  -3.68
Np       0.4653 0.5154 0.3098  +3.68
Np       0.4813 0.1409 0.8643  -3.75
Np       0.9958 0.7707 0.9387  -3.69
Np       0.9809 0.8505 0.7380  +3.68
Np       0.9655 0.5153 0.8098  -3.68

Starting structure, polymorph S20, from a relaxation in r²SCAN+rVV10 that didn't meet its tolerances
atoms  volume (Å³ an atom)
42     28.758

Our DFT code, linear response in r²SCAN+U, polymorph S20, in a first state, with U in = Np 4.0 eV, cell repeated 2×1×1
Crystal: 84 atoms, lattice volume = 2415.695 Å³
The response gave no U.

Mean energy of the shell's filled levels (eV), polymorph S20, and the U at which r²SCAN+U meets HSE06: U in + (HSE06 − at U in) / (at U in + 1 − at U in)
element  measured from                       HSE06  at U in  at U in + 1  U (eV)
Np       the mean of the filled Cl p levels  2.96   1.283    0.769        0.74

Our DFT code, linear response in r²SCAN+U, polymorph S20, in the lowest state of the search below, with U in = Np 0.74 eV, cell repeated 2×1×1
Crystal: 84 atoms, lattice volume = 2415.695 Å³
The response gave no U.

Mean energy of the shell's filled levels (eV), polymorph S20, and the U at which r²SCAN+U meets HSE06: U in + (HSE06 − at U in) / (at U in + 1 − at U in)
element  measured from                       HSE06  at U in  at U in + 1  U (eV)
Np       the mean of the filled Cl p levels  2.935  2.915    2.411        0.7

U by element, polymorph S20. The U used comes from the state before the last search, as the mean over that element's sites, and the last column is how far it moves when recalculated in that search's lowest state
element  U used (eV)  from              change (eV)
Np       0.74         matched to HSE06  -0.04

Occupation-matrix control in r²SCAN+U, polymorph S20, Np with 4 electrons: 63 of 64 starts converged, and the lowest 17 end within 1 meV an ion of each other
above lowest (eV an ion)  gap (eV)  moments (μB)
0.0000                    0.07      Np |m| 3.57 to 3.73
many of these starts ended with some spins reversed, so this ranking mixes fillings with spin orders

The routes to the ground state at that U, polymorph S20. Each is named for its start, which the run is free to leave. The fillings tried have the nominal charge's count of electrons, or one within an electron of it. Where none of them beat the state that the search began with, an element's lowest filling is that state's
route                          E (eV)         gap (eV)  moments (μB)
lowest of all                  -204530.40865  0.071     Np |m| 3.57 to 3.73
each element's lowest filling  -204530.40146  0.089     Np |m| 3.57 to 3.75
Our code's search              -204529.1701   0.112     Np |m| 0.03 to 3.74
U-ramping                      not converged            none

Unlike fillings after relaxation of the cell and atoms in r²SCAN+U+D4, polymorph S20. The spin orders are calculated on filling 3
state      atoms  volume (Å³ an atom)  space group  E (eV)         gap (eV)  moments (μB)
filling 1  42     29.226               P1           -204535.861    0.69      Np |m| 3.60 to 3.74
filling 2  42     29.345               P1           -204534.56893  0.766     Np |m| 0.01 to 3.72
filling 3  42     29.39                P1           -204535.9107   0.717     Np |m| 3.60 to 3.72

The same in HSE06+D4, polymorph S20
state      E (eV)         gap (eV)  moments (μB)
filling 3  -204337.50944  1.202     Np |m| 3.62 to 3.72
filling 1  -204337.44364  1.157     Np |m| 3.62 to 3.74
filling 2  -204337.50147  1.197     Np |m| 3.62 to 3.72

The primitive cell to which the supercells and wavevectors below refer, and its spins, polymorph S20
a =   4.0164  -0.0261   0.0004  (Å; length 4.017)
b =  -0.0740  12.5137  -0.4031  (Å; length 12.520)
c =   0.0802   3.0365  24.4631  (Å; length 24.651)
element  fractional position   moment (μB)
Np       0.0258 0.5920 0.8291  -3.66
Np       0.0067 0.9200 0.7670  +3.62
Np       0.0298 0.6820 0.6723  +3.61
Np       0.0122 0.8344 0.9268  -3.62
Np       0.0223 0.0227 0.4672  +3.62
Np       0.9907 0.3096 0.3713  +3.70
Np       0.0346 0.0186 0.3065  +3.61
Np       0.5173 0.3048 0.5462  +3.72
Np       0.5482 0.2747 0.1847  +3.69
Np       0.5155 0.5582 0.0888  +3.65
Np       0.0228 0.2732 0.0085  +3.71
Np       0.5068 0.5665 0.2485  +3.60


The order that is called the lowest from here on, polymorph S20
udduduuududd in 100/010/001





No Monte Carlo for polymorph S20, as the fit doesn't determine the couplings: it misses an order that is left out by over two fifths of the rms energy
range of the orders' energies, a spin, over k_B (K): 76.5

The lowest order after its own relaxation in r²SCAN+U+D4, polymorph S20
state         atoms  volume (Å³ an atom)  space group  E (eV)         gap (eV)  moments (μB)
lowest order  42     29.215               P1           -204532.76044  0.321     Np |m| 0.09 to 3.72
runs in which some moments turned over or changed size, to under a third, and which so ended in another state than they started in: this one
An atom of Np ended this relaxation with a far smaller moment than the search's lowest state has, so this is probably an excited state, and what is calculated from it is unreliable



Our DFT code, the run with spin–orbit coupling, polymorph S20. Fully relativistic potentials give this energy a zero of its own.
  R²SCAN+U gives a shell that isn't half full too little orbital moment, in an f shell by several times, so its orbital and total
  moments here are unreliable
Magnetization: |M| = 15.5191 μB,  M = (-15.5191, +0.0021, -0.0041) μB
E sigma→0 (E₀):  -204176.094586 eV
--- Hubbard shell moments (per corrected site; Tr N in electrons; μ in μ_B) ---
  shell 0 (Np): Tr N=4.1605  μ_S=(+3.7244, +0.0013, -0.0022)  μ_L=(-1.4084, -0.0206, +0.0155)  μ=(+2.3160, -0.0192, +0.0133)
  shell 1 (Np): Tr N=4.1684  μ_S=(-3.7312, +0.0039, +0.0061)  μ_L=(+1.3774, -0.0180, -0.0191)  μ=(-2.3538, -0.0141, -0.0130)
  shell 2 (Np): Tr N=4.1738  μ_S=(-3.7462, -0.0020, -0.0023)  μ_L=(+1.4546, +0.0007, +0.0054)  μ=(-2.2916, -0.0013, +0.0031)
  shell 3 (Np): Tr N=4.1709  μ_S=(-3.7217, +0.0044, -0.0033)  μ_L=(+1.4211, -0.0217, -0.0027)  μ=(-2.3005, -0.0172, -0.0061)
  shell 4 (Np): Tr N=4.1787  μ_S=(-3.7290, +0.0042, +0.0037)  μ_L=(+1.3822, -0.0185, -0.0017)  μ=(-2.3468, -0.0143, +0.0019)
  (the other shells' lines are left out)

Our DFT code, high-frequency dielectric response in HSE06, polymorph S20
The run left the spins that it started with, so it sets no share of exact exchange, and the final method is HSE06+D4.

On the structure relaxed in HSE06+D4, polymorph S20 (42 atoms, P1, 28.006 Å³ an atom). The gaps are between the points of a coarse k-mesh, and so are upper limits
method and order          E (eV)         gap (eV)  net moment (μB)  moments (μB)
HSE06+D4, lowest order    -204336.36014  1.026     -12.0            Np |m| 0.06 to 3.70
HSE06+D4, parallel spins  -204337.68878  1.123     32.0             Np |m| 3.59 to 3.70
runs in which some moments turned over or changed size, to under a third, and which so ended in another state than they started in: that relaxation; the first row; the second row
the first row thereby came back to the order in which that relaxation began
runs in which an ion fell to a lower spin than it had in that relaxation, so that their energies don't compare spin orders: the first row

The lowest order's own cell after that relaxation, and its moments over 0.3 μB, polymorph S20. Some moments turned over or were lost in that relaxation, so this is no longer the lowest order
a =   3.9634  -0.0287  -0.0027  (Å; length 3.963)
b =  -0.0820  12.2925  -0.3511  (Å; length 12.298)
c =   0.0582   3.0713  24.0569  (Å; length 24.252)
element  fractional position   moment (μB)
Np       0.0281 0.5960 0.8296  +3.64
Np       0.0090 0.9229 0.7637  -3.61
Np       0.0304 0.6783 0.6710  -3.59
Np       0.0154 0.8419 0.9252  +3.61
Np       0.0215 0.0185 0.4679  -3.60
Np       0.9888 0.3085 0.3726  +3.67
Np       0.0303 0.0184 0.3067  +3.59
Np       0.5191 0.2990 0.5499  +3.70
Np       0.5473 0.2753 0.1847  -3.66
Np       0.5161 0.5614 0.0887  +3.63
Np       0.0186 0.2757 0.0072  +3.69
Np       0.5089 0.5663 0.2494  -3.58

Starting structure, polymorph S6, from a relaxation in r²SCAN+rVV10 that didn't meet its tolerances
atoms  volume (Å³ an atom)
28     29.301

Our DFT code, linear response in r²SCAN+U, polymorph S6, in a first state, with U in = Np 4.0 eV, cell repeated 2×1×1
Crystal: 56 atoms, lattice volume = 1640.827 Å³
The response gave no U.

Our DFT code, linear response in r²SCAN+U, polymorph S6, in the lowest state of an earlier search, with U in = Np 4.0 eV, cell repeated 2×1×1
Crystal: 56 atoms, lattice volume = 1640.827 Å³
The response gave no U.

Mean energy of the shell's filled levels (eV), polymorph S6, and the U at which r²SCAN+U meets HSE06: U in + (HSE06 − at U in) / (at U in + 1 − at U in)
element  measured from                       HSE06  at U in  at U in + 1  U (eV)
Np       the mean of the filled Cl p levels  3.08   1.386    0.872        0.7

Our DFT code, linear response in r²SCAN+U, polymorph S6, in the lowest state of an earlier search, with U in = Np 0.7 eV, cell repeated 2×1×1
Crystal: 56 atoms, lattice volume = 1640.827 Å³
Np (atom 20 and its equivalents): n₀ = 4.2154, χ₀ = -0.1024 eV⁻¹, χ = -0.0757 eV⁻¹, U = 3.429 eV
Np (atom 21 and its equivalents): n₀ = 4.1810, χ₀ = -0.1988 eV⁻¹, χ = -0.1119 eV⁻¹, U = 3.877 eV
Np (atom 22 and its equivalents): n₀ = 4.2110, χ₀ = -0.1959 eV⁻¹, χ = -0.1126 eV⁻¹, U = 3.744 eV
Np (atom 23 and its equivalents): n₀ = 4.1944, χ₀ = -0.2128 eV⁻¹, χ = -0.1178 eV⁻¹, U = 3.759 eV
Np (atom 24 and its equivalents): n₀ = 4.2175, χ₀ = -0.1056 eV⁻¹, χ = -0.0773 eV⁻¹, U = 3.456 eV
Np (atom 25 and its equivalents): n₀ = 4.1840, χ₀ = -0.1892 eV⁻¹, χ = -0.1093 eV⁻¹, U = 3.843 eV
Np (atom 26 and its equivalents): n₀ = 4.2125, χ₀ = -0.1988 eV⁻¹, χ = -0.1132 eV⁻¹, U = 3.779 eV
Np (atom 27 and its equivalents): n₀ = 4.1939, χ₀ = -0.2135 eV⁻¹, χ = -0.1176 eV⁻¹, U = 3.801 eV
